# Tests for magnetic moments: Mn5Co3F26

The nominal charges in Mn5Co3F26 are Mn +4, Co +2 and F -1.

Our DFT code, spin-polarised r²SCAN+U with U in eV of Co 5.89, Mn 5.44, polymorph F1 (a further ordering), seeded moments: free atoms (some lines and columns)
Crystal: 34 atoms, lattice volume = 398.469 Å³
Starting moments: Σ|m| = 25.03 μB on 12 of 34 sites
SCF iter   1: F=-50621.329864 eV  dr2=5.70e3  M=4.814 μB ∫|m|=8.479 μB
SCF iter   2: F=-55715.104058 eV  dr2=3.28e2  M=25.996 μB ∫|m|=27.183 μB
SCF iter  10: F=-54048.583158 eV  dr2=2.14e3  M=21.604 μB ∫|m|=22.717 μB
SCF iter  18: F=-55959.369649 eV  dr2=2.12e-6  M=26.000 μB ∫|m|=28.302 μB
SCF converged after 18 iterations
Magnetization: 26.0000 μB (167.0000 up, 141.0000 down)
Absolute magnetization: 28.4061 μB (∫|ρ↑−ρ↓|, with the PAW one-centre terms)
E sigma→0 (E₀):  -55959.369649 eV

Our DFT code, spin-polarised r²SCAN+U with U in eV of Co 5.89, Mn 5.44, polymorph F1 (a further ordering), seeded moments: nominal charges (some lines and columns)
Crystal: 34 atoms, lattice volume = 398.469 Å³
Starting moments: Σ|m| = 23.83 μB on 12 of 34 sites
SCF iter   1: dr2=5.23e3  M=6.398 μB ∫|m|=10.112 μB
SCF iter   2: dr2=2.09e2  M=24.000 μB ∫|m|=24.285 μB
SCF iter  18: F=-55960.004786 eV  dr2=7.76e-3  M=28.000 μB ∫|m|=29.444 μB
SCF iter  35: F=-55960.012135 eV  dr2=6.11e-6  M=28.000 μB ∫|m|=29.497 μB
SCF converged after 35 iterations
Magnetization: 28.0000 μB (168.0000 up, 140.0000 down)
Absolute magnetization: 29.5800 μB (∫|ρ↑−ρ↓|, with the PAW one-centre terms)
E sigma→0 (E₀):  -55960.012135 eV

Our DFT code, spin-polarised r²SCAN+U with U in eV of Co 5.89, Mn 5.44, polymorph F1 (a further ordering), seeded moments: last state (some lines and columns)
Crystal: 34 atoms, lattice volume = 398.469 Å³
Starting moments: Σ|m| = 26.6 μB on 10 of 34 sites
SCF iter   1: dr2=5.65e3  M=4.663 μB ∫|m|=8.821 μB
SCF iter   2: dr2=1.79e2  M=28.000 μB ∫|m|=28.427 μB
SCF iter   9: dr2=5.69e-2  M=28.000 μB ∫|m|=29.383 μB
SCF iter  17: F=-55960.171519 eV  dr2=2.94e-6  M=28.000 μB ∫|m|=29.507 μB
SCF converged after 17 iterations
Magnetization: 28.0000 μB (168.0000 up, 140.0000 down)
Absolute magnetization: 29.5877 μB (∫|ρ↑−ρ↓|, with the PAW one-centre terms)
E sigma→0 (E₀):  -55960.171519 eV

Our DFT code, spin-polarised r²SCAN+U with U in eV of Co 5.51, Mn 5.53, polymorph F3 (state F3-1), seeded moments: free atoms (some lines and columns)
Crystal: 34 atoms, lattice volume = 422.513 Å³
Starting moments: Σ|m| = 25.41 μB on 15 of 34 sites
SCF iter   1: F=-51468.548852 eV  dr2=4.82e3  M=7.441 μB ∫|m|=11.289 μB
SCF iter   2: F=-55750.780435 eV  dr2=2.76e2  M=24.007 μB ∫|m|=25.450 μB
SCF iter  28: F=-55959.280285 eV  dr2=5.36e-3  M=29.391 μB ∫|m|=30.852 μB
SCF iter  55: F=-55959.305777 eV  dr2=5.94e-6  M=29.468 μB ∫|m|=30.906 μB
SCF converged after 55 iterations
Magnetization: 29.4682 μB (168.7341 up, 139.2659 down)
Absolute magnetization: 30.9770 μB (∫|ρ↑−ρ↓|, with the PAW one-centre terms)
E sigma→0 (E₀):  -55959.301319 eV

Our DFT code, spin-polarised r²SCAN+U with U in eV of Co 5.51, Mn 5.53, polymorph F3 (state F3-1), seeded moments: nominal charges (some lines and columns)
Crystal: 34 atoms, lattice volume = 422.513 Å³
Starting moments: Σ|m| = 24.21 μB on 15 of 34 sites
SCF iter   1: dr2=4.38e3  M=8.225 μB ∫|m|=12.090 μB
SCF iter   2: dr2=1.78e2  M=24.000 μB ∫|m|=24.327 μB
SCF iter  23: F=-55958.419609 eV  dr2=2.00e-5  M=26.000 μB ∫|m|=28.704 μB
SCF iter  44: F=-55958.422662 eV  dr2=1.02e-6  M=26.000 μB ∫|m|=28.689 μB
SCF converged after 44 iterations
Magnetization: 26.0000 μB (167.0000 up, 141.0000 down)
Absolute magnetization: 28.7761 μB (∫|ρ↑−ρ↓|, with the PAW one-centre terms)
E sigma→0 (E₀):  -55958.420885 eV

Our DFT code, spin-polarised r²SCAN+U with U in eV of Co 5.51, Mn 5.53, polymorph F3 (state F3-1), seeded moments: last state (some lines and columns)
Crystal: 34 atoms, lattice volume = 422.513 Å³
Starting moments: Σ|m| = 28.71 μB on 13 of 34 sites
SCF iter   1: dr2=4.44e3  M=9.387 μB ∫|m|=13.735 μB
SCF iter   2: dr2=1.40e2  M=30.000 μB ∫|m|=30.569 μB
SCF iter  46: F=-55959.318644 eV  dr2=1.30e-4  M=29.596 μB ∫|m|=30.978 μB
SCF iter  90: F=-55959.318989 eV  dr2=8.49e-6  M=29.594 μB ∫|m|=30.978 μB
SCF converged after 90 iterations
Magnetization: 29.5941 μB (168.7970 up, 139.2030 down)
Absolute magnetization: 31.0456 μB (∫|ρ↑−ρ↓|, with the PAW one-centre terms)
E sigma→0 (E₀):  -55959.315110 eV

Our DFT code, spin-polarised r²SCAN+U with U in eV of Co 6.82, Mn 5.72, polymorph S55 (state S59), seeded moments: free atoms (some lines and columns)
Crystal: 34 atoms, lattice volume = 398.104 Å³
Starting moments: Σ|m| = 25.15 μB on 14 of 34 sites
SCF iter   1: F=-52854.728256 eV  dr2=3.37e3  M=8.254 μB ∫|m|=12.909 μB
SCF iter   2: F=-55844.706334 eV  dr2=1.55e2  M=27.666 μB ∫|m|=28.779 μB
SCF iter  30: F=-55958.054348 eV  dr2=5.04e-5  M=28.018 μB ∫|m|=29.932 μB
SCF iter  59: F=-55958.077055 eV  dr2=5.47e-6  M=28.014 μB ∫|m|=29.927 μB
SCF converged after 59 iterations
Magnetization: 28.0141 μB (168.0071 up, 139.9929 down)
Absolute magnetization: 30.0111 μB (∫|ρ↑−ρ↓|, with the PAW one-centre terms)
E sigma→0 (E₀):  -55958.076491 eV

Our DFT code, spin-polarised r²SCAN+U with U in eV of Co 6.82, Mn 5.72, polymorph S55 (state S59), seeded moments: nominal charges (some lines and columns)
Crystal: 34 atoms, lattice volume = 398.104 Å³
Starting moments: Σ|m| = 23.95 μB on 14 of 34 sites
SCF iter   1: dr2=2.73e3  M=8.760 μB ∫|m|=13.345 μB
SCF iter   2: dr2=1.45e2  M=24.000 μB ∫|m|=24.432 μB
SCF iter  24: F=-55956.517746 eV  dr2=2.80e-5  M=24.000 μB ∫|m|=27.438 μB
SCF iter  46: F=-55956.517584 eV  dr2=1.33e-6  M=24.000 μB ∫|m|=27.421 μB
SCF converged after 46 iterations
Magnetization: 24.0000 μB (166.0000 up, 142.0000 down)
Absolute magnetization: 27.5087 μB (∫|ρ↑−ρ↓|, with the PAW one-centre terms)
E sigma→0 (E₀):  -55956.517486 eV

Our DFT code, spin-polarised r²SCAN+U with U in eV of Co 6.82, Mn 5.72, polymorph S55 (state S59), seeded moments: last state (some lines and columns)
Crystal: 34 atoms, lattice volume = 398.104 Å³
Starting moments: Σ|m| = 27.52 μB on 13 of 34 sites
SCF iter   1: dr2=2.96e3  M=9.693 μB ∫|m|=15.194 μB
SCF iter   2: dr2=1.08e2  M=28.000 μB ∫|m|=28.864 μB
SCF iter   8: dr2=2.25e-1  M=28.000 μB ∫|m|=29.860 μB
SCF iter  15: F=-55958.103777 eV  dr2=1.49e-5  M=28.001 μB ∫|m|=29.910 μB
SCF converged after 15 iterations
Magnetization: 28.0007 μB (168.0004 up, 139.9996 down)
Absolute magnetization: 29.9938 μB (∫|ρ↑−ρ↓|, with the PAW one-centre terms)
E sigma→0 (E₀):  -55958.103734 eV

Our DFT code, spin-polarised r²SCAN+U with U in eV of Co 5.53, Mn 5.62, polymorph S61, seeded moments: free atoms (some lines and columns)
Crystal: 34 atoms, lattice volume = 403.881 Å³
Starting moments: Σ|m| = 24.37 μB on 10 of 34 sites
SCF iter   1: F=-51667.389553 eV  dr2=4.59e3  M=8.598 μB ∫|m|=12.227 μB
SCF iter   2: F=-55684.783858 eV  dr2=3.11e2  M=16.297 μB ∫|m|=23.794 μB
SCF iter  45: F=-55909.400026 eV  dr2=5.71e1  M=24.000 μB ∫|m|=29.066 μB
SCF iter  89: F=-55959.131533 eV  dr2=4.99e-6  M=26.000 μB ∫|m|=28.167 μB
SCF converged after 89 iterations
Magnetization: 26.0000 μB (167.0000 up, 141.0000 down)
Absolute magnetization: 28.2562 μB (∫|ρ↑−ρ↓|, with the PAW one-centre terms)
E sigma→0 (E₀):  -55959.131533 eV

Our DFT code, spin-polarised r²SCAN+U with U in eV of Co 5.53, Mn 5.62, polymorph S61, seeded moments: nominal charges (some lines and columns)
Crystal: 34 atoms, lattice volume = 403.881 Å³
Starting moments: Σ|m| = 23.17 μB on 10 of 34 sites
SCF iter   1: dr2=3.85e3  M=8.535 μB ∫|m|=11.704 μB
SCF iter   2: dr2=6.67e1  M=23.068 μB ∫|m|=24.249 μB
SCF iter  29: F=-55958.790266 eV  dr2=5.53e-2  M=26.000 μB ∫|m|=28.140 μB
SCF iter  56: F=-55958.819875 eV  dr2=5.96e-6  M=26.000 μB ∫|m|=28.148 μB
SCF converged after 56 iterations
Magnetization: 26.0000 μB (167.0000 up, 141.0000 down)
Absolute magnetization: 28.2420 μB (∫|ρ↑−ρ↓|, with the PAW one-centre terms)
E sigma→0 (E₀):  -55958.819875 eV

Our DFT code, spin-polarised r²SCAN+U with U in eV of Co 5.53, Mn 5.62, polymorph S61, seeded moments: last state (some lines and columns)
Crystal: 34 atoms, lattice volume = 403.881 Å³
Starting moments: Σ|m| = 25.64 μB on 10 of 34 sites
SCF iter   1: dr2=4.09e3  M=11.131 μB ∫|m|=14.236 μB
SCF iter   2: dr2=1.23e2  M=26.000 μB ∫|m|=26.729 μB
SCF iter   8: dr2=8.69e-2  M=26.000 μB ∫|m|=28.142 μB
SCF iter  15: F=-55959.163755 eV  dr2=1.56e-5  M=26.000 μB ∫|m|=28.166 μB
SCF converged after 15 iterations
Magnetization: 26.0000 μB (167.0000 up, 141.0000 down)
Absolute magnetization: 28.2543 μB (∫|ρ↑−ρ↓|, with the PAW one-centre terms)
E sigma→0 (E₀):  -55959.163755 eV
